# The filling of voids for F1-1: Ga2Ir3Pb3O12

Its self-consistent runs, the preliminary ones and those for corrections included. Energies and band edges depend on the cutoff and k-points, and different programs and functionals share no zero
| Program | Functional | Cutoff (eV) | Cell | Å³/atom | k-points | Energy (eV) | Pressure (GPa) | Largest force (eV/Å) |
| --- | --- | --- | --- | --- | --- | --- | --- | --- |
| VASP | r2scan+rvv10 | 600 | Pb3Ga2Ir3O12 | 12.213 | 19 | −441.32556 | 0.001 | 0.0306 |
| VASP | r2scan+rvv10 (spin) | 500 | Pb3Ga2Ir3O12Li1 | 12.619 | 14 | −446.17899 |  | 1.2490 |
| VASP | r2scan+rvv10 | 600 | Pb3Ga2Ir3O12Li1 | 11.925 | 19 | −447.02040 | −0.088 | 0.0142 |
| VASP | r2scan+rvv10 | 600 | Pb3Ga2Ir3O12Li1 | 11.925 | 52 | −447.01994 | −0.081 | 0.0253 |
| VASP | r2scan+rvv10 (spin) | 500 | Pb3Ga2Ir3O12Li1 | 12.897 | 14 | −445.90388 |  | 1.2793 |
| VASP | r2scan+rvv10 | 600 | Pb3Ga2Ir3O12Li1 | 12.136 | 19 | −446.84937 | −0.007 | 0.0405 |
| VASP | r2scan+rvv10 (spin) | 500 | Pb3Ga2Ir3O12Li1 | 11.925 | 14 | −447.00063 |  | 0.0210 |
| VASP | r2scan+rvv10 | 600 | Pb3Ga2Ir3O12Li1 | 11.920 | 42 | −447.02018 | 0.010 | 0.0043 |
| VASP | r2scan+rvv10 (spin) | 500 | Pb3Ga2Ir3O12Li1 | 11.920 | 31 | −447.00491 |  | 0.0149 |
| VASP | r2scan+rvv10 | 500 | Pb3Ga2Ir3O12Li1 | 11.920 | 31 | −447.00491 |  | 0.0145 |
| VASP | r2scan+rvv10 (spin) | 500 | Pb3Ga2Ir3O12Li1 | 11.920 | 31 | −447.00491 |  | 0.0146 |
| VASP | r2scan+rvv10 (spin) | 500 | Pb3Ga2Ir3O12Li1 | 11.920 | 31 | −447.00491 |  | 0.0147 |
| VASP | r2scan+rvv10 (spin) | 500 | Pb3Ga2Ir3O12Li1 | 11.920 | 31 | −447.00495 |  | 0.0148 |
| VASP | r2scan+rvv10 | 600 | Pb3Ga2Ir3O12Li1 | 11.920 | 106 | −447.02000 | 0.000 | 0.0048 |
| VASP | r2scan+rvv10 (spin) | 500 | Pb2O2 | 21.230 | 15 | −127.69111 |  | 0.1246 |
| VASP | r2scan+rvv10 | 600 | Pb2O2 | 19.862 | 9 | −127.71699 | 0.053 | 0.0000 |
| VASP | r2scan+rvv10 | 600 | Pb2O2 | 19.862 | 39 | −127.71954 | 0.024 | 0.0107 |
| VASP | r2scan+rvv10 (spin) | 500 | Li4Ga4O8 | 10.735 | 12 | −142.03681 |  | 0.1003 |
| VASP | r2scan+rvv10 | 600 | Li4Ga4O8 | 10.651 | 10 | −142.06610 | 0.025 | 0.0072 |
| VASP | r2scan+rvv10 | 600 | Li4Ga4O8 | 10.651 | 30 | −142.06695 | −0.011 | 0.0064 |
| VASP | r2scan+rvv10 (spin) | 500 | Ir4O13Pb4 | 12.947 | 3 | −532.26070 |  | 0.1254 |
| VASP | r2scan+rvv10 | 600 | Ir4O13Pb4 | 12.829 | 4 | −532.34025 | 0.008 | 0.0114 |
| VASP | r2scan+rvv10 (spin) | 500 | Ir4O13Pb4 | 12.829 | 8 | −532.23381 |  | 0.2208 |
| VASP | r2scan+rvv10 | 500 | Ir4O13Pb4 | 12.829 | 8 | −532.23381 |  | 0.2186 |
| VASP | r2scan+rvv10 (spin) | 500 | Ir4O13Pb4 | 12.829 | 13 | −532.23249 |  | 0.2199 |
| VASP | r2scan+rvv10 | 600 | Ir4O13Pb4 | 12.829 | 16 | −532.28317 | −0.235 | 0.1901 |
| VASP | r2scan+rvv10 | 600 | Ir4O13Pb4 | 12.757 | 16 | −532.30745 | −0.040 | 0.0083 |
| VASP | r2scan+rvv10 | 600 | Pb3Ga2Ir3O12Li1 | 11.920 | 106 | −447.02005 | 0.002 | 0.0049 |
